# Excerpts of the DFT runs: Ba4SnW3O14

Calculated with VASP (r²SCAN+rVV10).

The nominal charges in Ba4SnW3O14 are Ba +2, Sn +2, W +6 and O -2.

VASP, the last line of OSZICAR for every state that had DFT:
polymorph S1, state S1, 22 atoms: 1 F= -.43478424E+03 E0= -.43478424E+03  d E =-.126779E-24
    E0 / atoms = -434.78424 / 22 = -19.76292 eV
polymorph S2, state S2, 44 atoms: 1 F= -.86954306E+03 E0= -.86954306E+03  d E =-.239903E-19
    E0 / atoms = -869.54306 / 44 = -19.76234 eV
polymorph S3, state S3, 44 atoms: 1 F= -.86952724E+03 E0= -.86952724E+03  d E =-.116256E-74
    E0 / atoms = -869.52724 / 44 = -19.76198 eV
polymorph S5, state S5, 22 atoms: 1 F= -.43474432E+03 E0= -.43474432E+03  d E =-.598956E-35
    E0 / atoms = -434.74432 / 22 = -19.76111 eV
polymorph S9, state S9, 44 atoms: 1 F= -.86940191E+03 E0= -.86940191E+03  d E =-.320072E-13
    E0 / atoms = -869.40191 / 44 = -19.75913 eV
polymorph F1, state F1-1, 44 atoms: 1 F= -.86933665E+03 E0= -.86933665E+03  d E =-.157576E-13
    E0 / atoms = -869.33665 / 44 = -19.75765 eV
polymorph S16, state S16, 44 atoms: 1 F= -.86930505E+03 E0= -.86930505E+03  d E =-.935996E-20
    E0 / atoms = -869.30505 / 44 = -19.75693 eV
polymorph S20, state S20, 22 atoms: 1 F= -.43462507E+03 E0= -.43462507E+03  d E =-.344156E-40
    E0 / atoms = -434.62507 / 22 = -19.75568 eV
polymorph S22, state S22, 22 atoms: 1 F= -.43461427E+03 E0= -.43461427E+03  d E =-.178185E-76
    E0 / atoms = -434.61427 / 22 = -19.75519 eV
polymorph S19, state S19, 44 atoms: 1 F= -.86922009E+03 E0= -.86922009E+03  d E =-.937848E-21
    E0 / atoms = -869.22009 / 44 = -19.75500 eV
polymorph S29, state S29, 22 atoms: 1 F= -.43446240E+03 E0= -.43446240E+03  d E =-.508831E-62
    E0 / atoms = -434.46240 / 22 = -19.74829 eV
polymorph S98, state S98, 44 atoms: 1 F= -.86879597E+03 E0= -.86879597E+03  d E =-.335824E-41
    E0 / atoms = -868.79597 / 44 = -19.74536 eV
polymorph S74, state S74, 44 atoms: 1 F= -.86848533E+03 E0= -.86848533E+03  d E =-.406018E-37
    E0 / atoms = -868.48533 / 44 = -19.73830 eV
polymorph S74, state S66, 44 atoms: 1 F= -.86848427E+03 E0= -.86848427E+03  d E =-.102604E-43
    E0 / atoms = -868.48427 / 44 = -19.73828 eV
polymorph S69, state S69, 44 atoms: 1 F= -.86844500E+03 E0= -.86844500E+03  d E =-.231671E-62
    E0 / atoms = -868.44500 / 44 = -19.73739 eV
polymorph S188, state S188, 22 atoms: 1 F= -.43421436E+03 E0= -.43421436E+03  d E =-.291272E-45
    E0 / atoms = -434.21436 / 22 = -19.73702 eV
polymorph F1, state F1-SQS, 44 atoms: 1 F= -.86694540E+03 E0= -.86694540E+03  d E =-.146191E-13
    E0 / atoms = -866.94540 / 44 = -19.70330 eV

VASP's OSZICAR for state S1:
       N       E                     dE             d eps       ncg     rms          rms(c)
DAV:   1    -0.435137946169E+03   -0.43514E+03   -0.67145E+00  9724   0.155E+01    0.785E+01
DAV:   2    -0.434773484976E+03    0.36446E+00   -0.11225E+00 10566   0.800E+00    0.425E+01
DAV:   3    -0.434799714688E+03   -0.26230E-01   -0.20527E-01 10379   0.479E+00    0.973E+00
DAV:   4    -0.434783539595E+03    0.16175E-01   -0.50393E-02 10411   0.199E+00    0.129E+00
DAV:   5    -0.434784514309E+03   -0.97471E-03   -0.18266E-02 10063   0.813E-01    0.573E-01
DAV:   6    -0.434784276473E+03    0.23784E-03   -0.20138E-03 10539   0.465E-01    0.316E-01
DAV:   7    -0.434784306506E+03   -0.30033E-04   -0.70662E-04 10087   0.166E-01    0.129E-01
DAV:   8    -0.434784241661E+03    0.64845E-04   -0.27734E-04  9523   0.171E-01    0.294E-02
DAV:   9    -0.434784237659E+03    0.40015E-05   -0.55919E-05  7975   0.562E-02
   1 F= -.43478424E+03 E0= -.43478424E+03  d E =-.126779E-24

VASP's OUTCAR for state S1, positions and forces, with the atoms in the order O O O O O O O O O O O O O O Sn Ba Ba Ba Ba W W W:
 POSITION                                       TOTAL-FORCE (eV/Angst)
 -----------------------------------------------------------------------------------
      5.84199      1.51211      1.02444        -0.003541     -0.007623      0.014155
     -0.34114      1.44493      5.51943         0.001091     -0.004052     -0.006962
      5.84199     -1.51211      1.02444        -0.003541      0.007623      0.014155
     -0.34114     -1.44493      5.51943         0.001091      0.004052     -0.006962
      1.64695      3.10997      6.59743         0.021742     -0.013049      0.002006
      1.64695     -3.10997      6.59743         0.021742      0.013049      0.002006
      1.99671     -1.67268      1.24859        -0.000141      0.005669      0.002721
      3.66442     -1.69486      5.15385         0.000242     -0.004620      0.006331
      1.99671      1.67268      1.24859        -0.000141     -0.005669      0.002721
      3.66442      1.69486      5.15385         0.000242      0.004620      0.006331
      1.49830     -0.00000      4.27509        -0.005180      0.000000      0.001101
      6.21535      0.00000      4.39874        -0.008900      0.000000      0.008832
      3.81466      4.41755      2.84601        -0.009922     -0.004500     -0.000667
      3.81466     -4.41755      2.84601        -0.009922      0.004500     -0.000667
      3.58191      0.00000      3.91726         0.005406     -0.000000     -0.016653
     -0.12744      0.00000      0.48877        -0.003832      0.000000     -0.002249
      3.91584     -0.00000      0.14881         0.005498      0.000000      0.012125
      1.62766     -3.01144      3.58977         0.001362     -0.002558     -0.003098
      1.62766      3.01144      3.58977         0.001362      0.002558     -0.003098
     -0.45344      0.00000      4.02413         0.007595      0.000000      0.010550
      4.09803      2.87329      6.74810        -0.011127     -0.015393     -0.021339
      4.09803     -2.87329      6.74810        -0.011127      0.015393     -0.021339
 -----------------------------------------------------------------------------------
    total drift:                               -0.002589     -0.000001     -0.006055
